# A search for the full decomposition for F1-1: Sr2CdSi6Pb3O18

Its self-consistent runs, the preliminary ones and those for corrections included. Energies and band edges depend on the cutoff and k-points, and different programs and functionals share no zero
| Program | Functional | Cutoff (eV) | Cell | Å³/atom | k-points | Energy (eV) | Pressure (GPa) | Largest force (eV/Å) |
| --- | --- | --- | --- | --- | --- | --- | --- | --- |
| VASP | r2scan+rvv10 (spin) | 500 | Cd12Si12O36 | 12.807 | 5 | −692.58253 |  | 0.1661 |
| VASP | r2scan+rvv10 | 600 | Cd12Si12O36 | 12.590 | 4 | −692.69204 | 0.009 | 0.0105 |
| VASP | r2scan+rvv10 | 600 | Cd12Si12O36 | 12.590 | 13 | −692.69547 | 0.006 | 0.0107 |
| VASP | r2scan+rvv10 (spin) | 500 | Si12Pb12O36 | 15.133 | 4 | −1122.52062 |  | 0.1347 |
| VASP | r2scan+rvv10 | 600 | Si12Pb12O36 | 14.601 | 4 | −1122.73756 | 0.036 | 0.0083 |
| VASP | r2scan+rvv10 | 600 | Si12Pb12O36 | 14.601 | 13 | −1122.73753 | 0.019 | 0.0084 |
| VASP | r2scan+rvv10 (spin) | 500 | Sr4Si6Pb2O18 | 14.524 | 10 | −435.36730 |  | 0.1263 |
| VASP | r2scan+rvv10 | 600 | Sr4Si6Pb2O18 | 14.232 | 7 | −435.44160 | −0.001 | 0.0368 |
| VASP | r2scan+rvv10 | 600 | Sr4Si6Pb2O18 | 14.232 | 31 | −435.44196 | −0.001 | 0.0361 |
| VASP | r2scan+rvv10 (spin) | 500 | Si3O6 | 12.652 | 13 | −88.07432 |  | 0.0494 |
| VASP | r2scan+rvv10 | 600 | Si3O6 | 12.206 | 7 | −88.09408 | −0.076 | 0.0245 |
| VASP | r2scan+rvv10 | 600 | Si3O6 | 12.206 | 27 | −88.09413 | −0.072 | 0.0242 |
| VASP | r2scan+rvv10 (spin) | 500 | Cd4Si2O8 | 12.516 | 12 | −172.08434 |  | 0.0342 |
| VASP | r2scan+rvv10 | 600 | Cd4Si2O8 | 12.367 | 7 | −172.08360 | −0.014 | 0.0039 |
| VASP | r2scan+rvv10 | 600 | Cd4Si2O8 | 12.367 | 28 | −172.09028 | −0.012 | 0.0046 |
| VASP | r2scan+rvv10 (spin) | 500 | Sr6Si6O18 | 14.964 | 6 | −372.47990 |  | 0.1461 |
| VASP | r2scan+rvv10 | 600 | Sr6Si6O18 | 14.727 | 6 | −372.52200 | −0.017 | 0.0050 |
| VASP | r2scan+rvv10 | 600 | Sr6Si6O18 | 14.727 | 20 | −372.52221 | −0.023 | 0.0053 |
| VASP | r2scan+rvv10 (spin) | 500 | Cd2Si12Pb16O42 | 15.935 | 4 | −1435.55607 |  | 0.1085 |
| VASP | r2scan+rvv10 | 600 | Cd2Si12Pb16O42 | 14.892 | 2 | −1436.61924 | −0.055 | 0.0249 |
| VASP | r2scan+rvv10 | 600 | Cd2Si12Pb16O42 | 14.892 | 5 | −1436.62429 | −0.106 | 0.0243 |
| VASP | r2scan+rvv10 (spin) | 500 | Sr1Pb3 | 31.589 | 8 | −188.08035 |  | 0.0000 |
| VASP | r2scan+rvv10 | 600 | Sr1Pb3 | 30.258 | 8 | −188.11587 | 0.085 | 0.0000 |
| VASP | r2scan+rvv10 | 600 | Sr1Pb3 | 30.258 | 56 | −188.07933 | 0.675 | 0.0000 |
| VASP | r2scan+rvv10 (spin) | 500 | Sr4Si8 | 23.244 | 4 | −153.11101 |  | 0.0447 |
| VASP | r2scan+rvv10 | 600 | Sr4Si8 | 23.095 | 6 | −153.14435 | −0.010 | 0.0091 |
| VASP | r2scan+rvv10 | 600 | Sr4Si8 | 23.095 | 10 | −153.12570 | 0.071 | 0.0309 |
| VASP | r2scan+rvv10 (spin) | 500 | Sr2Cd2Pb2 | 30.654 | 8 | −193.02933 |  | 0.0732 |
| VASP | r2scan+rvv10 | 600 | Sr2Cd2Pb2 | 29.822 | 10 | −193.11964 | 0.026 | 0.0135 |
| VASP | r2scan+rvv10 (spin) | 500 | Sr2Cd2Pb2 | 29.822 | 24 | −193.14307 |  | 0.0154 |
| VASP | r2scan+rvv10 | 500 | Sr2Cd2Pb2 | 29.822 | 24 | −193.14306 |  | 0.0159 |
| VASP | r2scan+rvv10 | 600 | Sr2Cd2Pb2 | 29.822 | 30 | −193.15001 | −0.016 | 0.0161 |
